# Phonons of S25 in DFT: Li5H2NO2

Calculated with VASP (r²SCAN+rVV10) and phonopy.

## The displacements

| Run | Atom | Displacement (Å) | Energy above the undisplaced cell (meV) | Restoring force over displacement (eV/Å²) | Electronic steps |
| --- | --- | --- | --- | --- | --- |
| 1 | H 1 | 0.0117 0.0162 0.0000 | 7.64 | 35.140 | 13 |
| 2 | H 1 | −0.0117 0.0162 −0.0000 | 2.44 | 11.135 | 11 |
| 3 | H 1 | −0.0007 0.0000 0.0200 | 1.03 | 3.940 | 13 |
| 4 | H 5 | 0.0117 0.0162 0.0000 | 6.66 | 32.483 | 13 |
| 5 | H 5 | −0.0117 0.0162 −0.0000 | 1.19 | 4.722 | 13 |
| 6 | H 5 | −0.0007 0.0000 0.0200 | 1.67 | 8.004 | 13 |
| 7 | Li 17 | 0.0117 0.0162 0.0000 | 1.04 | 4.740 | 13 |
| 8 | Li 17 | −0.0117 0.0162 −0.0000 | 0.98 | 5.233 | 13 |
| 9 | Li 17 | −0.0007 0.0000 0.0200 | 1.60 | 6.989 | 13 |
| 10 | Li 21 | 0.0117 0.0162 0.0000 | 1.73 | 7.067 | 13 |
| 11 | Li 21 | −0.0117 0.0162 −0.0000 | 1.21 | 6.437 | 13 |
| 12 | Li 21 | −0.0007 0.0000 0.0200 | 1.22 | 5.601 | 13 |
| 13 | Li 25 | 0.0117 0.0162 0.0000 | 1.54 | 6.797 | 13 |
| 14 | Li 25 | −0.0117 0.0162 −0.0000 | 1.70 | 5.677 | 13 |
| 15 | Li 25 | −0.0007 0.0000 0.0200 | 1.34 | 6.466 | 13 |
| 16 | Li 29 | 0.0117 0.0162 0.0000 | 1.50 | 5.214 | 13 |
| 17 | Li 29 | −0.0117 0.0162 −0.0000 | 1.78 | 6.479 | 13 |
| 18 | Li 29 | −0.0007 0.0000 0.0200 | 1.41 | 7.055 | 13 |
| 19 | Li 41 | 0.0117 0.0162 0.0000 | 1.14 | 4.266 | 13 |
| 20 | Li 41 | −0.0117 0.0162 −0.0000 | 0.64 | 3.387 | 13 |
| 21 | Li 41 | −0.0007 0.0000 0.0200 | 1.84 | 6.452 | 13 |
| 22 | N 57 | 0.0117 0.0162 0.0000 | 8.22 | 39.480 | 13 |
| 23 | N 57 | −0.0117 0.0162 −0.0000 | 8.95 | 45.398 | 13 |
| 24 | N 57 | −0.0007 0.0000 0.0200 | 3.23 | 14.608 | 13 |
| 25 | O 65 | 0.0117 0.0162 0.0000 | 2.21 | 9.984 | 13 |
| 26 | O 65 | −0.0117 0.0162 −0.0000 | 1.90 | 9.222 | 11 |
| 27 | O 65 | −0.0007 0.0000 0.0200 | 2.01 | 9.524 | 13 |
| 28 | O 73 | 0.0117 0.0162 0.0000 | 2.22 | 9.888 | 13 |
| 29 | O 73 | −0.0117 0.0162 −0.0000 | 2.03 | 9.447 | 13 |
| 30 | O 73 | −0.0007 0.0000 0.0200 | 1.93 | 9.024 | 11 |
| 31 | H 1 | −0.0117 −0.0162 −0.0000 | 7.75 | 39.637 | 13 |
| 32 | H 1 | 0.0117 −0.0162 0.0000 | 2.39 | 10.829 | 13 |
| 33 | H 1 | 0.0007 0.0000 −0.0200 | 1.07 | 4.371 | 13 |
| 34 | H 5 | −0.0117 −0.0162 −0.0000 | 6.20 | 29.647 | 13 |
| 35 | H 5 | 0.0117 −0.0162 0.0000 | 1.14 | 4.767 | 13 |
| 36 | H 5 | 0.0007 0.0000 −0.0200 | 2.06 | 8.407 | 13 |
| 37 | Li 17 | −0.0117 −0.0162 −0.0000 | 1.72 | 7.796 | 13 |
| 38 | Li 17 | 0.0117 −0.0162 0.0000 | 1.56 | 6.770 | 13 |
| 39 | Li 17 | 0.0007 0.0000 −0.0200 | 1.39 | 5.667 | 13 |
| 40 | Li 21 | −0.0117 −0.0162 −0.0000 | 1.07 | 4.778 | 13 |
| 41 | Li 21 | 0.0117 −0.0162 0.0000 | 1.36 | 3.651 | 13 |
| 42 | Li 21 | 0.0007 0.0000 −0.0200 | 1.42 | 3.872 | 13 |
| 43 | Li 25 | −0.0117 −0.0162 −0.0000 | 1.36 | 5.961 | 13 |
| 44 | Li 25 | 0.0117 −0.0162 0.0000 | 1.52 | 7.233 | 13 |
| 45 | Li 25 | 0.0007 0.0000 −0.0200 | 1.55 | 6.778 | 13 |
| 46 | Li 29 | −0.0117 −0.0162 −0.0000 | 1.33 | 7.326 | 13 |
| 47 | Li 29 | 0.0117 −0.0162 0.0000 | 1.61 | 6.883 | 13 |
| 48 | Li 29 | 0.0007 0.0000 −0.0200 | 1.31 | 5.617 | 13 |
| 49 | Li 41 | −0.0117 −0.0162 −0.0000 | 0.86 | 3.174 | 13 |
| 50 | Li 41 | 0.0117 −0.0162 0.0000 | 1.01 | 4.322 | 13 |
| 51 | Li 41 | 0.0007 0.0000 −0.0200 | 1.54 | 7.091 | 13 |
| 52 | N 57 | −0.0117 −0.0162 −0.0000 | 8.61 | 42.526 | 13 |
| 53 | N 57 | 0.0117 −0.0162 0.0000 | 8.71 | 40.845 | 13 |
| 54 | N 57 | 0.0007 0.0000 −0.0200 | 3.01 | 14.528 | 11 |
| 55 | O 65 | −0.0117 −0.0162 −0.0000 | 2.12 | 9.970 | 11 |
| 56 | O 65 | 0.0117 −0.0162 0.0000 | 2.15 | 9.194 | 13 |
| 57 | O 65 | 0.0007 0.0000 −0.0200 | 2.17 | 9.537 | 13 |
| 58 | O 73 | −0.0117 −0.0162 −0.0000 | 2.09 | 9.888 | 11 |
| 59 | O 73 | 0.0117 −0.0162 0.0000 | 2.12 | 9.450 | 11 |
| 60 | O 73 | 0.0007 0.0000 −0.0200 | 2.06 | 9.042 | 13 |

## The run that the report quotes

```
DAV:   7    -0.494503599794E+03    0.22829E-03   -0.25688E-04  6608   0.101E-01    0.393E-02
DAV:   8    -0.494503559669E+03    0.40125E-04   -0.26786E-04  6072   0.528E-02    0.230E-02
DAV:   9    -0.494503592217E+03   -0.32548E-04   -0.23972E-05  5416   0.304E-02    0.200E-02
DAV:  10    -0.494503602541E+03   -0.10324E-04   -0.22773E-05  5464   0.186E-02    0.553E-03
DAV:  11    -0.494503599785E+03    0.27564E-05   -0.12641E-06  3112   0.712E-03    0.336E-03
DAV:  12    -0.494503594406E+03    0.53787E-05   -0.45714E-07  3016   0.459E-03    0.111E-03
DAV:  13    -0.494503592527E+03    0.18791E-05   -0.16480E-07  2944   0.203E-03
   1 F= -.49450359E+03 E0= -.49450359E+03  d E =-.157110E-29
```

```
  FREE ENERGIE OF THE ION-ELECTRON SYSTEM (eV)
  ---------------------------------------------------
  free  energy   TOTEN  =      -494.50359253 eV

  energy  without entropy=     -494.50359253  energy(sigma->0) =     -494.50359253
 POSITION                                       TOTAL-FORCE (eV/Angst)
 -----------------------------------------------------------------------------------
      1.43391      6.22912      3.97949        -0.010225     -0.007905     -0.001322
      1.43391      3.01700      3.97949        -0.010756     -0.005237      0.000284
     -3.20947      6.22912      3.97583        -0.009538     -0.006470     -0.001612
      1.43391      9.44124      3.97949        -0.009630     -0.005776     -0.001802
      2.60236      6.41725      5.67846         0.001587     -0.003329      0.009228
     -2.04102      9.62937      5.67481        -0.009024      0.079509      0.038580
     -2.04102      6.41725      5.67481        -0.001668      0.001412      0.007187
     -2.04102      3.20513      5.67481        -0.000067     -0.000875      0.008004
      1.67424      4.81119      4.64592         0.001412      0.000053     -0.005574
     -2.96913      8.02331      4.64226        -0.000514     -0.001739     -0.008187
     -2.96913      4.81119      4.64226         0.001599     -0.000842     -0.008190
      1.67424      8.02331      4.64592         0.000078     -0.001824     -0.006640
      2.84269      4.62306      6.34490        -0.418117      0.626265      0.140771
     -1.80068      7.83518      6.34124         0.002665     -0.005966      0.003504
     -1.80068      4.62306      6.34124         0.009567     -0.007009      0.001186
      2.84269      7.83518      6.34490         0.012189     -0.005878      0.000195
      2.31965      3.59044      0.81793        -0.003822      0.004998      0.001845
     -2.32372      6.80256      0.81427        -0.003856      0.005038      0.001905
     -2.32372      3.59044      0.81427        -0.003414      0.005139      0.001823
      2.31965      6.80256      0.81793        -0.003448      0.004374      0.001942
      1.94680      3.57832      7.86096        -0.020569      0.021046      0.010787
     -2.69658      6.79044      7.85730        -0.018113      0.013781      0.014520
     -2.69658      3.57832      7.85730        -0.014595      0.016341      0.013322
      1.94680      6.79044      7.86096        -0.015076      0.011870      0.011858
     -0.31583     10.04473      7.94261         0.000043      0.003548     -0.006674
     -0.31583      6.83261      7.94261         0.008007     -0.011977      0.003298
     -0.31583      3.62049      7.94261         0.008228     -0.006805      0.000722
     -0.31583      0.40837      7.94261         0.006283     -0.008280     -0.000106
     -0.37011     11.64281      9.52275        -0.008902     -0.010614      0.007272
     -0.37011      8.43069      9.52275        -0.009532     -0.010803      0.009799
     -0.37011      5.21857      9.52275        -0.007545     -0.010942      0.006648
     -0.37011      2.00645      9.52275        -0.008399     -0.010828      0.007760
      0.00333      3.61251      0.79798         0.009083     -0.010520     -0.007645
      0.00333      0.40039      0.79798         0.008694     -0.010548     -0.007533
      0.00333     10.03675      0.79798         0.008536     -0.010513     -0.007579
      0.00333      6.82463      0.79798         0.008950     -0.011203     -0.007526
      1.95695      5.19650      9.50646         0.002707      0.004704     -0.002819
     -2.68642      8.40862      9.50280         0.002984      0.005187     -0.001046
     -2.68642      5.19650      9.50280         0.003593      0.004900     -0.001541
      1.95695      8.40862      9.50646         0.004740      0.004799     -0.000197
     -0.47250     10.16486      4.15790        -0.013134      0.010981      0.002156
     -0.47250      6.95274      4.15790        -0.002562     -0.005207     -0.005147
     -0.47250      3.74062      4.15790        -0.002425      0.000316     -0.002146
     -0.47250      0.52850      4.15790        -0.004992     -0.002566     -0.000976
      0.10573      5.34668      6.16282         0.008988     -0.003713      0.001955
      0.10573      2.13456      6.16282         0.003923     -0.000105      0.001908
      0.10573     11.77092      6.16282         0.002302      0.001503      0.000630
      0.10573      8.55880      6.16282        -0.000539      0.008366      0.001710
     -0.05094      5.22655      2.37812        -0.005928     -0.007745      0.000629
     -0.05094      2.01443      2.37812        -0.006682     -0.008149     -0.000790
     -0.05094     11.65079      2.37812        -0.007401     -0.007568     -0.000467
     -0.05094      8.43867      2.37812        -0.007800     -0.008049     -0.002492
      2.32980      5.18438      2.46343         0.015415      0.014434     -0.010396
     -2.31357      8.39650      2.45977         0.015377      0.014520     -0.013085
     -2.31357      5.18438      2.45977         0.016216      0.014581     -0.012432
      2.32980      8.39650      2.46343         0.017274      0.014103     -0.013753
     -1.31547     10.19597      6.11855         0.472693     -0.770296     -0.181737
     -1.30375      6.96764      6.11856         0.000480      0.016427     -0.007477
     -1.30375      3.75552      6.11856        -0.006405      0.005485     -0.006679
      3.33962      6.96764      6.12222        -0.008083      0.010473     -0.005165
      0.93698      5.36158      4.20217        -0.000199      0.007663      0.004043
      0.93698      2.14946      4.20217         0.005967      0.003267      0.005033
     -3.70639      5.36158      4.19851         0.008070      0.004276      0.006795
      0.93698      8.57370      4.20217        -0.003465      0.012689      0.014943
      0.80330      5.21574      7.92819        -0.008238      0.006802      0.004589
      0.80330      2.00362      7.92819         0.000791     -0.000178     -0.000337
     -3.84008      5.21574      7.92453         0.002629      0.001782      0.001548
      0.80330      8.42786      7.92819        -0.012332      0.007835     -0.009888
     -1.17007     10.03392      2.39254         0.003565     -0.000285      0.000754
     -1.17007      6.82180      2.39254         0.001195      0.003505      0.000957
     -1.17007      3.60968      2.39254        -0.000135      0.001043      0.000717
      3.47330      6.82180      2.39620         0.001292      0.003224     -0.000190
      1.15602      5.20872      0.82506        -0.001262      0.000731      0.001736
      1.15602      1.99660      0.82506        -0.001021      0.000487      0.001679
     -3.48736      5.20872      0.82141        -0.000973      0.000354      0.001825
      1.15602      8.42084      0.82506        -0.001211      0.000704      0.001721
     -1.52279     10.02690      9.49566         0.002995     -0.002052     -0.001580
     -1.52279      6.81478      9.49566         0.001254      0.001930     -0.003179
     -1.52279      3.60266      9.49566        -0.000374     -0.000365     -0.002120
      3.12058      6.81478      9.49932         0.000598      0.001713     -0.001737
 -----------------------------------------------------------------------------------
    total drift:                                0.002114     -0.072568     -0.002523
```

## Frequencies at the wave vectors that the supercell holds, in THz

(−0.250, 0.500, 0.000): 4.81 6.18 6.45 6.64 7.05 7.48 7.61 7.86 8.13 8.47 8.78 8.99 9.36 9.44 9.81 9.81 10.25 10.57 10.80 11.13 11.42 11.43 11.92 12.12 12.26 12.26 12.66 12.74 12.97 13.18 13.67 14.08 14.15 14.41 14.52 14.76 15.05 15.19 15.50 15.65 16.16 16.89 17.48 17.78 18.27 18.46 19.12 19.29 19.60 19.74 20.11 20.60 23.67 23.92 47.19 47.73 100.74 100.81 102.91 102.97

(0.500, 0.000, 0.000): 6.43 6.43 7.19 7.19 7.56 7.56 8.08 8.08 8.38 8.38 8.71 8.71 9.26 9.26 9.74 9.74 10.00 10.00 10.46 10.46 11.11 11.11 11.27 11.27 11.56 11.56 12.01 12.01 12.44 12.44 13.52 13.52 14.06 14.06 14.76 14.76 15.44 15.44 16.88 16.88 17.37 17.37 17.82 17.82 18.21 18.21 18.40 18.40 20.84 20.84 21.81 21.81 24.42 24.42 47.43 47.43 100.83 100.83 103.04 103.04

Further known sources of error: the PAW files or their frozen cores; the phonons' missing dipole–dipole term.
